# A comparison of methods: BeCr2Pt2F12

The nominal charges in BeCr2Pt2F12 are Be +2, Cr +3, Pt +2 and F -1.

VASP's OUTCAR for polymorph S1, relaxed in r2SCAN+D3(BJ)
  FREE ENERGIE OF THE ION-ELECTRON SYSTEM (eV)
  ---------------------------------------------------
  free  energy   TOTEN  =      -441.45370588 eV
  energy  without entropy=     -441.45370588  energy(sigma->0) =     -441.45370588
 Edisp (eV)   -2.30376
  in kB      -7.89388    -8.08050    -7.76921     0.00000     0.00000     0.00462
  external pressure =       -7.91 kB  Pullay stress =        0.00 kB
 VOLUME and BASIS-vectors are now :
 -----------------------------------------------------------------------------
  energy-cutoff  :      600.00
  volume of cell :      424.58
      direct lattice vectors                 reciprocal lattice vectors
    -0.000000000  3.838966275 -0.000000000     0.040222447  0.260486790  0.002700942
    -0.597437317 -0.000000000  8.897040318    -0.000002475  0.000000000  0.112396762
    12.430851500 -1.919483138  0.000273706     0.080444893  0.000000000  0.005401884
  length of vectors
     3.838966275  8.917076750 12.578174932     0.263587761  0.112396762  0.080626058

VASP's OUTCAR for polymorph S1, relaxed in r2SCAN+D4
  FREE ENERGIE OF THE ION-ELECTRON SYSTEM (eV)
  ---------------------------------------------------
  free  energy   TOTEN  =      -441.17343693 eV
  energy  without entropy=     -441.17343693  energy(sigma->0) =     -441.17343693
  Edisp (eV):   -2.03195
  in kB      -7.60282    -7.80282    -7.49854     0.00000     0.00000    -0.02200
  external pressure =       -7.63 kB  Pullay stress =        0.00 kB
 VOLUME and BASIS-vectors are now :
 -----------------------------------------------------------------------------
  energy-cutoff  :      600.00
  volume of cell :      420.91
      direct lattice vectors                 reciprocal lattice vectors
    -0.000000000  3.830070781 -0.000000000     0.040361578  0.261091781  0.002707191
    -0.595014685 -0.000000000  8.871088096    -0.000007095  0.000000000  0.112725267
    12.387966901 -1.915035391  0.000779691     0.080723155  0.000000000  0.005414382
  length of vectors
     3.830070781  8.891020553 12.535114084     0.264206934  0.112725268  0.080904532

VASP's OUTCAR for polymorph S1, relaxed in r2SCAN+rVV10
  FREE ENERGIE OF THE ION-ELECTRON SYSTEM (eV)
  ---------------------------------------------------
  free  energy   TOTEN  =      -429.59347017 eV
  energy  without entropy=     -429.59347017  energy(sigma->0) =     -429.59347017
  in kB      -7.60306    -7.59952    -7.63496     0.00000    -0.00000     0.03307
  external pressure =       -7.61 kB  Pullay stress =        0.00 kB
 VOLUME and BASIS-vectors are now :
 -----------------------------------------------------------------------------
  energy-cutoff  :      600.00
  volume of cell :      416.20
      direct lattice vectors                 reciprocal lattice vectors
    -0.000000000  3.822346768  0.000000000     0.040467434  0.261619382  0.002724529
    -0.593321413  0.000000000  8.812603772     0.000008983 -0.000000000  0.113474446
    12.355679892 -1.911173384 -0.000978128     0.080934869 -0.000000000  0.005449058
  length of vectors
     3.822346768  8.832554304 12.502616137     0.264744665  0.113474446  0.081118094

VASP's OUTCAR for polymorph S2, relaxed in r2SCAN+D3(BJ)
  FREE ENERGIE OF THE ION-ELECTRON SYSTEM (eV)
  ---------------------------------------------------
  free  energy   TOTEN  =      -662.17040026 eV
  energy  without entropy=     -662.17040026  energy(sigma->0) =     -662.17040026
 Edisp (eV)   -3.46329
  in kB      -3.44395    -3.58427    -3.45631     0.00000    -0.00000     0.01993
  external pressure =       -3.49 kB  Pullay stress =        0.00 kB
 VOLUME and BASIS-vectors are now :
 -----------------------------------------------------------------------------
  energy-cutoff  :      600.00
  volume of cell :      633.82
      direct lattice vectors                 reciprocal lattice vectors
    -0.000000000  3.835648539  0.000000000     0.037503861  0.260712104  0.010966794
    -3.624418573  0.000000000 12.394661211    -0.000016772 -0.000000000  0.080674993
    13.331150214 -1.917824269  0.002771498     0.075007722 -0.000000000  0.021933587
  length of vectors
     3.835648539 12.913715055 13.468393506     0.263623996  0.080674995  0.078148836

VASP's OUTCAR for polymorph S2, relaxed in r2SCAN+D4
  FREE ENERGIE OF THE ION-ELECTRON SYSTEM (eV)
  ---------------------------------------------------
  free  energy   TOTEN  =      -661.75236418 eV
  energy  without entropy=     -661.75236418  energy(sigma->0) =     -661.75236418
  Edisp (eV):   -3.04623
  in kB      -8.62750    -8.65264    -8.43106    -0.00000    -0.00000     0.03158
  external pressure =       -8.57 kB  Pullay stress =        0.00 kB
 VOLUME and BASIS-vectors are now :
 -----------------------------------------------------------------------------
  energy-cutoff  :      600.00
  volume of cell :      631.78
      direct lattice vectors                 reciprocal lattice vectors
     0.000000000  3.830728425  0.000000000     0.037476260  0.261046957  0.010975942
    -3.620383103  0.000000000 12.361437042     0.000021457 -0.000000000  0.080903028
    13.342816129 -1.915364213 -0.003538793     0.074952519 -0.000000000  0.021951884
  length of vectors
     3.830728425 12.880694840 13.479591049     0.263951615  0.080903031  0.078100995

VASP's OUTCAR for polymorph S2, relaxed in r2SCAN+rVV10
  FREE ENERGIE OF THE ION-ELECTRON SYSTEM (eV)
  ---------------------------------------------------
  free  energy   TOTEN  =      -644.38549810 eV
  energy  without entropy=     -644.38549810  energy(sigma->0) =     -644.38549810
  in kB      -5.40241    -6.04161    -5.65763     0.00000     0.00000     0.01173
  external pressure =       -5.70 kB  Pullay stress =        0.00 kB
 VOLUME and BASIS-vectors are now :
 -----------------------------------------------------------------------------
  energy-cutoff  :      600.00
  volume of cell :      621.65
      direct lattice vectors                 reciprocal lattice vectors
     0.000000000  3.820091520 -0.000000000     0.037837993  0.261773833  0.011012178
    -3.584056421 -0.000000000 12.314866358    -0.000013174  0.000000000  0.081198834
    13.213607469 -1.910045760  0.002143804     0.075675987  0.000000000  0.022024356
  length of vectors
     3.820091520 12.825809676 13.350943852     0.264723481  0.081198835  0.078815780

VASP's OUTCAR for polymorph S3, relaxed in r2SCAN+D3(BJ)
  FREE ENERGIE OF THE ION-ELECTRON SYSTEM (eV)
  ---------------------------------------------------
  free  energy   TOTEN  =      -662.15917613 eV
  energy  without entropy=     -662.15917613  energy(sigma->0) =     -662.15917613
 Edisp (eV)   -3.46247
  in kB      -3.29293    -3.67503    -3.48095    -0.08260     0.03833     0.03212
  external pressure =       -3.48 kB  Pullay stress =        0.00 kB
 VOLUME and BASIS-vectors are now :
 -----------------------------------------------------------------------------
  energy-cutoff  :      600.00
  volume of cell :      633.72
      direct lattice vectors                 reciprocal lattice vectors
     3.835175074  0.000068986 -0.000128257     0.260745595  0.000040670  0.039055449
    -0.005448807 12.924321366  0.022919133    -0.000000631  0.077333184  0.022735441
    -1.913438564 -3.756835108 12.778587323     0.000002618 -0.000138701  0.078215526
  length of vectors
     3.835175076 12.924342837 13.456126900     0.263654310  0.080605965  0.078215649

VASP's OUTCAR for polymorph S3, relaxed in r2SCAN+D4
  FREE ENERGIE OF THE ION-ELECTRON SYSTEM (eV)
  ---------------------------------------------------
  free  energy   TOTEN  =      -661.74566427 eV
  energy  without entropy=     -661.74566427  energy(sigma->0) =     -661.74566427
  Edisp (eV):   -3.05045
  in kB      -7.98734    -7.75370    -7.72680    -0.00357     0.05536     0.04440
  external pressure =       -7.82 kB  Pullay stress =        0.00 kB
 VOLUME and BASIS-vectors are now :
 -----------------------------------------------------------------------------
  energy-cutoff  :      600.00
  volume of cell :      630.94
      direct lattice vectors                 reciprocal lattice vectors
     3.829818816  0.000085018 -0.000187725     0.261110872  0.000140020  0.039105082
    -0.003487825 12.895384454 -0.022884401    -0.000000610  0.077587388  0.022687745
    -1.912294295 -3.737690882 12.782077252     0.000003834  0.000138911  0.078275738
  length of vectors
     3.829818821 12.895405231 13.453947431     0.264022943  0.080836480  0.078275862

VASP's OUTCAR for polymorph S3, relaxed in r2SCAN+rVV10
  FREE ENERGIE OF THE ION-ELECTRON SYSTEM (eV)
  ---------------------------------------------------
  free  energy   TOTEN  =      -644.37708183 eV
  energy  without entropy=     -644.37708183  energy(sigma->0) =     -644.37708183
  in kB      -6.58725    -6.18465    -6.13041     0.02160    -0.05928    -0.03280
  external pressure =       -6.30 kB  Pullay stress =        0.00 kB
 VOLUME and BASIS-vectors are now :
 -----------------------------------------------------------------------------
  energy-cutoff  :      600.00
  volume of cell :      622.46
      direct lattice vectors                 reciprocal lattice vectors
     3.820841943 -0.000229809 -0.000132153     0.261723783  0.000020525  0.039377791
    -0.002991318 12.848173559  0.013184754     0.000005468  0.077808678  0.022800431
    -1.906893700 -3.714360161 12.676070775     0.000002723 -0.000080931  0.078865494
  length of vectors
     3.820841952 12.848180673 13.345991357     0.264669510  0.081080516  0.078865536

VASP's OUTCAR for polymorph S4, relaxed in r2SCAN+D3(BJ)
  FREE ENERGIE OF THE ION-ELECTRON SYSTEM (eV)
  ---------------------------------------------------
  free  energy   TOTEN  =      -662.16064859 eV
  energy  without entropy=     -662.16064859  energy(sigma->0) =     -662.16064859
 Edisp (eV)   -3.45978
  in kB      -7.77018    -7.81465    -7.46488     0.00000     0.00000    -0.03843
  external pressure =       -7.68 kB  Pullay stress =        0.00 kB
 VOLUME and BASIS-vectors are now :
 -----------------------------------------------------------------------------
  energy-cutoff  :      600.00
  volume of cell :      635.94
      direct lattice vectors                 reciprocal lattice vectors
     0.000000000  3.838431160 -0.000000000     0.037421948  0.260523104  0.010939036
    -3.624689820 -0.000000000 12.399900246     0.000062142  0.000000000  0.080663975
    13.364152638 -1.919215580 -0.010295573     0.074843896  0.000000000  0.021878072
  length of vectors
     3.838431160 12.918819698 13.501261800     0.263424282  0.080663999  0.077976014

VASP's OUTCAR for polymorph S4, relaxed in r2SCAN+D4
  FREE ENERGIE OF THE ION-ELECTRON SYSTEM (eV)
  ---------------------------------------------------
  free  energy   TOTEN  =      -661.74025577 eV
  energy  without entropy=     -661.74025577  energy(sigma->0) =     -661.74025577
  Edisp (eV):   -3.05117
  in kB      -8.26734    -8.34078    -8.05001     0.00000     0.00000    -0.03398
  external pressure =       -8.22 kB  Pullay stress =        0.00 kB
 VOLUME and BASIS-vectors are now :
 -----------------------------------------------------------------------------
  energy-cutoff  :      600.00
  volume of cell :      630.70
      direct lattice vectors                 reciprocal lattice vectors
     0.000000000  3.830141156 -0.000000000     0.037528379  0.261086983  0.010986003
    -3.618082272 -0.000000000 12.359433113     0.000084417  0.000000000  0.080934572
    13.327319766 -1.915070578 -0.013900764     0.075056759  0.000000000  0.021972005
  length of vectors
     3.830141156 12.878125104 13.464217047     0.263999023  0.080934616  0.078206688

VASP's OUTCAR for polymorph S4, relaxed in r2SCAN+rVV10
  FREE ENERGIE OF THE ION-ELECTRON SYSTEM (eV)
  ---------------------------------------------------
  free  energy   TOTEN  =      -644.37656754 eV
  energy  without entropy=     -644.37656754  energy(sigma->0) =     -644.37656754
  in kB      -7.47374    -7.75862    -7.75966     0.00000    -0.00000     0.03276
  external pressure =       -7.66 kB  Pullay stress =        0.00 kB
 VOLUME and BASIS-vectors are now :
 -----------------------------------------------------------------------------
  energy-cutoff  :      600.00
  volume of cell :      623.90
      direct lattice vectors                 reciprocal lattice vectors
    -0.000000000  3.821987304  0.000000000     0.037753256  0.261643988  0.010987460
    -3.587174752  0.000000000 12.325644503    -0.000033074 -0.000000000  0.081122034
    13.242319594 -1.910993652  0.005398955     0.075506512 -0.000000000  0.021974920
  length of vectors
     3.821987304 12.837029840 13.379497528     0.264581951  0.081122041  0.078639242

VASP's OUTCAR for polymorph F1, relaxed in r2SCAN+D3(BJ)
  FREE ENERGIE OF THE ION-ELECTRON SYSTEM (eV)
  ---------------------------------------------------
  free  energy   TOTEN  =      -662.00010307 eV
  energy  without entropy=     -662.00010307  energy(sigma->0) =     -662.00010307
 Edisp (eV)   -3.45986
  in kB     -10.07036    -9.93030    -9.97749     0.06933    -0.00377    -0.01772
  external pressure =       -9.99 kB  Pullay stress =        0.00 kB
 VOLUME and BASIS-vectors are now :
 -----------------------------------------------------------------------------
  energy-cutoff  :      600.00
  volume of cell :      637.66
      direct lattice vectors                 reciprocal lattice vectors
     3.837345131  0.004763743  0.001309553     0.260456804  0.109683855  0.011336345
    -1.887675550  4.483190451 -0.006674992    -0.000281527  0.222957596  0.013901980
    -0.639387572 -2.310933715 37.049415043    -0.000009257  0.000036292  0.026993083
  length of vectors
     3.837348311  4.864397204 37.126922659     0.282837069  0.223390765  0.026993109

VASP's OUTCAR for polymorph F1, relaxed in r2SCAN+D4
  FREE ENERGIE OF THE ION-ELECTRON SYSTEM (eV)
  ---------------------------------------------------
  free  energy   TOTEN  =      -661.57021454 eV
  energy  without entropy=     -661.57021454  energy(sigma->0) =     -661.57021454
  Edisp (eV):   -3.04398
  in kB      -8.28058    -7.76712    -8.01993     0.08655    -0.01679    -0.00011
  external pressure =       -8.02 kB  Pullay stress =        0.00 kB
 VOLUME and BASIS-vectors are now :
 -----------------------------------------------------------------------------
  energy-cutoff  :      600.00
  volume of cell :      632.61
      direct lattice vectors                 reciprocal lattice vectors
     3.831080188  0.003440644  0.001431167     0.260919794  0.110191910  0.011330670
    -1.886119197  4.466663481 -0.005679273    -0.000206189  0.223811344  0.013884605
    -0.636382493 -2.293281884 36.956852776    -0.000010136  0.000030127  0.027060276
  length of vectors
     3.831082001  4.848562729 37.033405077     0.283460368  0.224241706  0.027060295

VASP's OUTCAR for polymorph F1, relaxed in r2SCAN+rVV10
  FREE ENERGIE OF THE ION-ELECTRON SYSTEM (eV)
  ---------------------------------------------------
  free  energy   TOTEN  =      -644.19108783 eV
  energy  without entropy=     -644.19108783  energy(sigma->0) =     -644.19108783
  in kB      -7.87007    -7.39569    -7.54046     0.05815    -0.01977    -0.04282
  external pressure =       -7.60 kB  Pullay stress =        0.00 kB
 VOLUME and BASIS-vectors are now :
 -----------------------------------------------------------------------------
  energy-cutoff  :      600.00
  volume of cell :      624.91
      direct lattice vectors                 reciprocal lattice vectors
     3.823837488 -0.003137301 -0.003327959     0.261618288  0.111013542  0.011278068
    -1.882891747  4.436436823  0.008365689     0.000197181  0.225463376  0.014014942
    -0.616749283 -2.289878828 36.846775440     0.000023584 -0.000041163  0.027137254
  length of vectors
     3.823840223  4.819473311 36.923011592     0.284421043  0.225898631  0.027137295

VASP's OUTCAR for polymorph S5, relaxed in r2SCAN+D3(BJ)
  FREE ENERGIE OF THE ION-ELECTRON SYSTEM (eV)
  ---------------------------------------------------
  free  energy   TOTEN  =      -220.71663146 eV
  energy  without entropy=     -220.71663146  energy(sigma->0) =     -220.71663146
 Edisp (eV)   -1.15668
  in kB      -6.62539    -6.63774    -6.46782     0.00000    -0.00000     0.20916
  external pressure =       -6.58 kB  Pullay stress =        0.00 kB
 VOLUME and BASIS-vectors are now :
 -----------------------------------------------------------------------------
  energy-cutoff  :      600.00
  volume of cell :      211.28
      direct lattice vectors                 reciprocal lattice vectors
    -0.000000000 -3.837481008  0.000000000    -0.112567062 -0.260587609 -0.032945667
    -4.442911929  1.918740504  0.003810654    -0.225064911  0.000000000  0.014806000
    -0.815166408  1.918740504-12.391284023    -0.000069214  0.000000000 -0.080697334
  length of vectors
     3.837481008  4.839529528 12.565428012     0.285766797  0.225551395  0.080697363

VASP's OUTCAR for polymorph S5, relaxed in r2SCAN+D4
  FREE ENERGIE OF THE ION-ELECTRON SYSTEM (eV)
  ---------------------------------------------------
  free  energy   TOTEN  =      -220.57523503 eV
  energy  without entropy=     -220.57523503  energy(sigma->0) =     -220.57523503
  Edisp (eV):   -1.01799
  in kB      -7.83168    -8.05620    -7.84880    -0.00000    -0.00000     0.02412
  external pressure =       -7.91 kB  Pullay stress =        0.00 kB
 VOLUME and BASIS-vectors are now :
 -----------------------------------------------------------------------------
  energy-cutoff  :      600.00
  volume of cell :      210.02
      direct lattice vectors                 reciprocal lattice vectors
    -0.000000000 -3.830496002  0.000000000    -0.112689982 -0.261062797 -0.033016272
    -4.437741990  1.915248001  0.002697596    -0.225330763  0.000000000  0.014906941
    -0.817316291  1.915248001-12.354412596    -0.000049201  0.000000000 -0.080939485
  length of vectors
     3.830496002  4.833397992 12.528674767     0.286256686  0.225823315  0.080939499

VASP's OUTCAR for polymorph S5, relaxed in r2SCAN+rVV10
  FREE ENERGIE OF THE ION-ELECTRON SYSTEM (eV)
  ---------------------------------------------------
  free  energy   TOTEN  =      -214.78796848 eV
  energy  without entropy=     -214.78796848  energy(sigma->0) =     -214.78796848
  in kB      -7.25728    -7.62536    -7.23705     0.00000     0.00000     0.03427
  external pressure =       -7.37 kB  Pullay stress =        0.00 kB
 VOLUME and BASIS-vectors are now :
 -----------------------------------------------------------------------------
  energy-cutoff  :      600.00
  volume of cell :      207.60
      direct lattice vectors                 reciprocal lattice vectors
    -0.000000000 -3.822327278  0.000000000    -0.113432449 -0.261620716 -0.033001524
    -4.408334817  1.911163639  0.001460993    -0.226837999  0.000000000  0.015161464
    -0.823473292  1.911163639-12.320382721    -0.000026899 -0.000000000 -0.081164512
  length of vectors
     3.822327278  4.804785578 12.494898363     0.287056476  0.227344118  0.081164516

VASP's OUTCAR for polymorph S6, relaxed in r2SCAN+D3(BJ)
  FREE ENERGIE OF THE ION-ELECTRON SYSTEM (eV)
  ---------------------------------------------------
  free  energy   TOTEN  =      -220.70452359 eV
  energy  without entropy=     -220.70452359  energy(sigma->0) =     -220.70452359
 Edisp (eV)   -1.15574
  in kB      -9.59711    -9.86055    -9.65163     0.00000    -0.00000    -0.02681
  external pressure =       -9.70 kB  Pullay stress =        0.00 kB
 VOLUME and BASIS-vectors are now :
 -----------------------------------------------------------------------------
  energy-cutoff  :      600.00
  volume of cell :      211.84
      direct lattice vectors                 reciprocal lattice vectors
     0.000000000 -3.839182029  0.000000000    -0.112346440 -0.260472151 -0.032865154
    -4.452074069  1.919591014  0.005314859    -0.224596561  0.000000000  0.014953374
    -0.825117606  1.919591014-12.393094767    -0.000096320 -0.000000000 -0.080683683
  length of vectors
     3.839182029  4.848280255 12.567992944     0.285565373  0.225093799  0.080683740

VASP's OUTCAR for polymorph S6, relaxed in r2SCAN+D4
  FREE ENERGIE OF THE ION-ELECTRON SYSTEM (eV)
  ---------------------------------------------------
  free  energy   TOTEN  =      -220.56322296 eV
  energy  without entropy=     -220.56322296  energy(sigma->0) =     -220.56322296
  Edisp (eV):   -1.01887
  in kB      -8.06700    -8.30945    -8.11717     0.00000    -0.00000    -0.00876
  external pressure =       -8.16 kB  Pullay stress =        0.00 kB
 VOLUME and BASIS-vectors are now :
 -----------------------------------------------------------------------------
  energy-cutoff  :      600.00
  volume of cell :      209.85
      direct lattice vectors                 reciprocal lattice vectors
     0.000000000 -3.830117884  0.000000000    -0.112743669 -0.261088570 -0.032975769
    -4.436313565  1.915058942  0.005042178    -0.225395309  0.000000000  0.015019610
    -0.822906684  1.915058942-12.349142675    -0.000092029 -0.000000000 -0.080971149
  length of vectors
     3.830117884  4.832013475 12.523815352     0.286296660  0.225895184  0.080971201

VASP's OUTCAR for polymorph S6, relaxed in r2SCAN+rVV10
  FREE ENERGIE OF THE ION-ELECTRON SYSTEM (eV)
  ---------------------------------------------------
  free  energy   TOTEN  =      -214.77684583 eV
  energy  without entropy=     -214.77684583  energy(sigma->0) =     -214.77684583
  in kB      -6.19639    -6.44650    -6.34718    -0.00000     0.00000    -0.05212
  external pressure =       -6.33 kB  Pullay stress =        0.00 kB
 VOLUME and BASIS-vectors are now :
 -----------------------------------------------------------------------------
  energy-cutoff  :      600.00
  volume of cell :      206.93
      direct lattice vectors                 reciprocal lattice vectors
    -0.000000000 -3.819675851 -0.000000000    -0.113597221 -0.261802320 -0.032994064
    -4.401090347  1.909837926 -0.001465926    -0.227221502  0.000000000  0.015252082
    -0.826263160  1.909837926-12.309450620     0.000027060  0.000000000 -0.081240210
  length of vectors
     3.819675851  4.797611832 12.484100539     0.287286254  0.227732819  0.081240215

VASP's OUTCAR for polymorph S24, relaxed in r2SCAN+D3(BJ)
  FREE ENERGIE OF THE ION-ELECTRON SYSTEM (eV)
  ---------------------------------------------------
  free  energy   TOTEN  =      -661.97822836 eV
  energy  without entropy=     -661.97822836  energy(sigma->0) =     -661.97822836
 Edisp (eV)   -3.16041
  in kB      -9.73023    -9.79975    -9.83024    -0.01086    -0.12358    -0.02096
  external pressure =       -9.79 kB  Pullay stress =        0.00 kB
 VOLUME and BASIS-vectors are now :
 -----------------------------------------------------------------------------
  energy-cutoff  :      600.00
  volume of cell :      695.11
      direct lattice vectors                 reciprocal lattice vectors
     5.035786713  0.002795381  0.018731691     0.198545597  0.000519999  0.008822932
    -0.013077642  5.143675552 -0.008863176    -0.000132324  0.194424473  0.006559337
    -1.190013067 -0.906069798 26.832692533    -0.000138647  0.000063858  0.037263978
  length of vectors
     5.035822327  5.143699813 26.874346172     0.198742216  0.194535133  0.037264291

VASP's OUTCAR for polymorph S24, relaxed in r2SCAN+D4
  FREE ENERGIE OF THE ION-ELECTRON SYSTEM (eV)
  ---------------------------------------------------
  free  energy   TOTEN  =      -661.66360833 eV
  energy  without entropy=     -661.66360833  energy(sigma->0) =     -661.66360833
  Edisp (eV):   -2.85519
  in kB      -7.21566    -7.33473    -7.22454    -0.00147    -0.06154     0.03082
  external pressure =       -7.26 kB  Pullay stress =        0.00 kB
 VOLUME and BASIS-vectors are now :
 -----------------------------------------------------------------------------
  energy-cutoff  :      600.00
  volume of cell :      678.68
      direct lattice vectors                 reciprocal lattice vectors
     4.985464228  0.001567998  0.006278410     0.200571138  0.000556930  0.009380523
    -0.014180796  5.109814499 -0.000165227    -0.000069457  0.195701831  0.006278197
    -1.243546580 -0.855059042 26.639854745    -0.000047271  0.000001083  0.037535570
  length of vectors
     4.985468428  5.109834179 26.682567247     0.200791149  0.195802521  0.037535600

VASP's OUTCAR for polymorph S24, relaxed in r2SCAN+rVV10
  FREE ENERGIE OF THE ION-ELECTRON SYSTEM (eV)
  ---------------------------------------------------
  free  energy   TOTEN  =      -644.13164100 eV
  energy  without entropy=     -644.13164100  energy(sigma->0) =     -644.13164100
  in kB      -6.10865    -6.11023    -6.08124     0.07836    -0.14420     0.06867
  external pressure =       -6.10 kB  Pullay stress =        0.00 kB
 VOLUME and BASIS-vectors are now :
 -----------------------------------------------------------------------------
  energy-cutoff  :      600.00
  volume of cell :      669.40
      direct lattice vectors                 reciprocal lattice vectors
     4.954439691 -0.002818305 -0.025962352     0.201884643  0.000484049  0.008624913
    -0.012733949  5.096554525  0.012035550     0.000147048  0.196195383  0.006763805
    -1.130541591 -0.913218976 26.514010951     0.000197617 -0.000088585  0.037721283
  length of vectors
     4.954508516  5.096584644 26.553810836     0.202069375  0.196311994  0.037721905

VASP's OUTCAR for polymorph S25, relaxed in r2SCAN+D3(BJ)
  FREE ENERGIE OF THE ION-ELECTRON SYSTEM (eV)
  ---------------------------------------------------
  free  energy   TOTEN  =      -661.96175055 eV
  energy  without entropy=     -661.96175055  energy(sigma->0) =     -661.96175055
 Edisp (eV)   -3.15097
  in kB      -8.03255    -8.37046    -8.11587     0.01967     0.10159    -0.01135
  external pressure =       -8.17 kB  Pullay stress =        0.00 kB
 VOLUME and BASIS-vectors are now :
 -----------------------------------------------------------------------------
  energy-cutoff  :      600.00
  volume of cell :      695.32
      direct lattice vectors                 reciprocal lattice vectors
     5.035364450  0.001625366 -0.028577165     0.198502022 -0.000847477 -0.016493991
     0.023597855  5.139648380  0.019915731    -0.000130249  0.194612477 -0.011881380
     2.238933179  1.641389865 26.860796377     0.000211283 -0.000145196  0.037220240
  length of vectors
     5.035445803  5.139741138 27.003876842     0.199187908  0.194974871  0.037221122

VASP's OUTCAR for polymorph S25, relaxed in r2SCAN+D4
  FREE ENERGIE OF THE ION-ELECTRON SYSTEM (eV)
  ---------------------------------------------------
  free  energy   TOTEN  =      -661.64857259 eV
  energy  without entropy=     -661.64857259  energy(sigma->0) =     -661.64857259
  Edisp (eV):   -2.84810
  in kB      -7.57879    -7.84712    -7.57850     0.02008     0.21558     0.12939
  external pressure =       -7.67 kB  Pullay stress =        0.00 kB
 VOLUME and BASIS-vectors are now :
 -----------------------------------------------------------------------------
  energy-cutoff  :      600.00
  volume of cell :      680.44
      direct lattice vectors                 reciprocal lattice vectors
     4.992282796 -0.000689526 -0.008876906     0.200278143 -0.000785471 -0.017385852
     0.021038149  5.106781970  0.011633131     0.000006344  0.195844533 -0.011644565
     2.323072446  1.586815976 26.689186088     0.000066610 -0.000085625  0.037467652
  length of vectors
     4.992290736  5.106838555 26.837050966     0.201032881  0.196190410  0.037467809

VASP's OUTCAR for polymorph S25, relaxed in r2SCAN+rVV10
  FREE ENERGIE OF THE ION-ELECTRON SYSTEM (eV)
  ---------------------------------------------------
  free  energy   TOTEN  =      -644.10922518 eV
  energy  without entropy=     -644.10922518  energy(sigma->0) =     -644.10922518
  in kB      -6.18432    -5.81951    -5.98134     0.01420    -0.18017     0.16605
  external pressure =       -6.00 kB  Pullay stress =        0.00 kB
 VOLUME and BASIS-vectors are now :
 -----------------------------------------------------------------------------
  energy-cutoff  :      600.00
  volume of cell :      670.29
      direct lattice vectors                 reciprocal lattice vectors
     4.964475099 -0.004486582  0.049518717     0.201588161 -0.001046967 -0.015834507
     0.026246271  5.087305018 -0.002229352     0.000290906  0.196561253 -0.011355497
     2.094221495  1.531301843 26.560160749    -0.000375816  0.000018451  0.037678943
  length of vectors
     4.964724085  5.087373211 26.686565684     0.202211806  0.196889203  0.037680822

VASP's OUTCAR for polymorph S10, relaxed in r2SCAN+D3(BJ)
  FREE ENERGIE OF THE ION-ELECTRON SYSTEM (eV)
  ---------------------------------------------------
  free  energy   TOTEN  =      -442.11752696 eV
  energy  without entropy=     -442.11752474  energy(sigma->0) =     -442.11752585
 Edisp (eV)   -2.37124
  in kB      -9.08252    -8.95902    -9.49467     0.01857    -0.00402     0.03727
  external pressure =       -9.18 kB  Pullay stress =        0.00 kB
 VOLUME and BASIS-vectors are now :
 -----------------------------------------------------------------------------
  energy-cutoff  :      600.00
  volume of cell :      411.52
      direct lattice vectors                 reciprocal lattice vectors
     4.513910844 -0.002285038 -0.003688195     0.221544952  0.000944451  0.008677336
    -0.020807904  4.841259603  0.004327838     0.000108595  0.206553868  0.004936526
    -0.735658985 -0.449673086 18.831381376     0.000043365 -0.000047285  0.053103414
  length of vectors
     4.513912929  4.841306254 18.851109372     0.221716833  0.206612878  0.053103453

VASP's OUTCAR for polymorph S10, relaxed in r2SCAN+D4
  FREE ENERGIE OF THE ION-ELECTRON SYSTEM (eV)
  ---------------------------------------------------
  free  energy   TOTEN  =      -441.85000574 eV
  energy  without entropy=     -441.84999039  energy(sigma->0) =     -441.84999807
  Edisp (eV):   -2.09092
  in kB      -8.24039    -7.96090    -7.87796    -0.00863    -0.08691     0.09460
  external pressure =       -8.03 kB  Pullay stress =        0.00 kB
 VOLUME and BASIS-vectors are now :
 -----------------------------------------------------------------------------
  energy-cutoff  :      600.00
  volume of cell :      405.82
      direct lattice vectors                 reciprocal lattice vectors
     4.491974840 -0.001648314  0.000220670     0.222619156  0.000926865  0.008522287
    -0.020036003  4.817883676 -0.000601687     0.000075910  0.207560974  0.005168189
    -0.715908556 -0.466648644 18.751713432    -0.000002617  0.000006649  0.053328526
  length of vectors
     4.491975147  4.817925375 18.771175847     0.222784149  0.207625321  0.053328526

VASP's OUTCAR for polymorph S10, relaxed in r2SCAN+rVV10
  FREE ENERGIE OF THE ION-ELECTRON SYSTEM (eV)
  ---------------------------------------------------
  free  energy   TOTEN  =      -430.37641570 eV
  energy  without entropy=     -430.37641565  energy(sigma->0) =     -430.37641568
  in kB      -8.76201    -8.91110    -8.39287    -0.13136    -0.02575    -0.03631
  external pressure =       -8.69 kB  Pullay stress =        0.00 kB
 VOLUME and BASIS-vectors are now :
 -----------------------------------------------------------------------------
  energy-cutoff  :      600.00
  volume of cell :      402.98
      direct lattice vectors                 reciprocal lattice vectors
     4.482214912  0.001729327  0.006939573     0.223089844  0.000941294  0.008897586
    -0.020074681  4.805782268 -0.005079627    -0.000087926  0.208087518  0.004935588
    -0.744237832 -0.444029448 18.707305596    -0.000082780  0.000056153  0.053453092
  length of vectors
     4.482220618  4.805826880 18.727368602     0.223269191  0.208146062  0.053453186

VASP's OUTCAR for CrF3, relaxed in r2SCAN+D3(BJ)
  FREE ENERGIE OF THE ION-ELECTRON SYSTEM (eV)
  ---------------------------------------------------
  free  energy   TOTEN  =       -77.67783568 eV
  energy  without entropy=      -77.67783568  energy(sigma->0) =      -77.67783568
 Edisp (eV)   -0.53559
  in kB     -11.56392   -11.56392   -11.48480    -0.00000    -0.00000     0.00000
  external pressure =      -11.54 kB  Pullay stress =        0.00 kB
 VOLUME and BASIS-vectors are now :
 -----------------------------------------------------------------------------
  energy-cutoff  :      600.00
  volume of cell :       92.74
      direct lattice vectors                 reciprocal lattice vectors
     2.457247471  4.256077466 -0.000000000     0.203479709  0.117479065  0.075182071
    -2.457247471  4.256077466 -0.000000000    -0.203479709  0.117479065  0.075182071
    -0.000000000 -2.837384977  4.433681160    -0.000000000  0.000000000  0.225546214
  length of vectors
     4.914494942  4.914494942  5.263865703     0.246693467  0.246693467  0.225546214

VASP's OUTCAR for CrF3, relaxed in r2SCAN+D4
  FREE ENERGIE OF THE ION-ELECTRON SYSTEM (eV)
  ---------------------------------------------------
  free  energy   TOTEN  =       -77.62591032 eV
  energy  without entropy=      -77.62591032  energy(sigma->0) =      -77.62591032
  Edisp (eV):   -0.48676
  in kB     -10.22722   -10.22722   -10.26438    -0.00000     0.00000     0.00000
  external pressure =      -10.24 kB  Pullay stress =        0.00 kB
 VOLUME and BASIS-vectors are now :
 -----------------------------------------------------------------------------
  energy-cutoff  :      600.00
  volume of cell :       90.87
      direct lattice vectors                 reciprocal lattice vectors
     2.435073493  4.217671010 -0.000000000     0.205332612  0.118548839  0.075345198
    -2.435073493  4.217671010 -0.000000000    -0.205332612  0.118548839  0.075345198
    -0.000000000 -2.811780674  4.424082008    -0.000000000  0.000000000  0.226035593
  length of vectors
     4.870146986  4.870146986  5.242004594     0.248781445  0.248781445  0.226035593

VASP's OUTCAR for CrF3, relaxed in r2SCAN+rVV10
  FREE ENERGIE OF THE ION-ELECTRON SYSTEM (eV)
  ---------------------------------------------------
  free  energy   TOTEN  =       -74.88612305 eV
  energy  without entropy=      -74.88612305  energy(sigma->0) =      -74.88612305
  in kB     -11.81656   -11.81656   -11.55037     0.00000     0.00000    -0.00000
  external pressure =      -11.73 kB  Pullay stress =        0.00 kB
 VOLUME and BASIS-vectors are now :
 -----------------------------------------------------------------------------
  energy-cutoff  :      600.00
  volume of cell :       89.74
      direct lattice vectors                 reciprocal lattice vectors
     2.419484692  4.190670415  0.000000000     0.206655575  0.119312652  0.075322250
    -2.419484692  4.190670415  0.000000000    -0.206655575  0.119312652  0.075322250
    -0.000000000 -2.793780277  4.425429875    -0.000000000 -0.000000000  0.225966749
  length of vectors
     4.838969384  4.838969384  5.233511041     0.250230847  0.250230847  0.225966749

VASP's OUTCAR for PtF4, relaxed in r2SCAN+D3(BJ)
  FREE ENERGIE OF THE ION-ELECTRON SYSTEM (eV)
  ---------------------------------------------------
  free  energy   TOTEN  =      -142.59874047 eV
  energy  without entropy=     -142.59874047  energy(sigma->0) =     -142.59874047
 Edisp (eV)   -0.57225
  in kB      -7.94994    -6.69757    -6.73347     0.00000     0.00000     0.00000
  external pressure =       -7.13 kB  Pullay stress =        0.00 kB
 VOLUME and BASIS-vectors are now :
 -----------------------------------------------------------------------------
  energy-cutoff  :      600.00
  volume of cell :      125.08
      direct lattice vectors                 reciprocal lattice vectors
     4.637779656 -0.000000000  2.823098152     0.107810210 -0.104672994  0.177110385
     4.637779656  0.000000000 -2.823098152     0.107810210  0.104672994 -0.177110385
     0.000000000  4.776781285  2.823098152     0.000000000  0.209345989  0.000000000
  length of vectors
     5.429445949  5.429445949  5.548650522     0.232266152  0.232266152  0.209345989

VASP's OUTCAR for PtF4, relaxed in r2SCAN+D4
  FREE ENERGIE OF THE ION-ELECTRON SYSTEM (eV)
  ---------------------------------------------------
  free  energy   TOTEN  =      -142.55418374 eV
  energy  without entropy=     -142.55418374  energy(sigma->0) =     -142.55418374
  Edisp (eV):   -0.52639
  in kB      -7.93935    -6.62911    -6.55114     0.00000     0.00000     0.00000
  external pressure =       -7.04 kB  Pullay stress =        0.00 kB
 VOLUME and BASIS-vectors are now :
 -----------------------------------------------------------------------------
  energy-cutoff  :      600.00
  volume of cell :      125.41
      direct lattice vectors                 reciprocal lattice vectors
     4.640626719 -0.000000000  2.828957502     0.107744068 -0.104677589  0.176743553
     4.640626719  0.000000000 -2.828957502     0.107744068  0.104677589 -0.176743553
     0.000000000  4.776571633  2.828957502    -0.000000000  0.209355177  0.000000000
  length of vectors
     5.434925657  5.434925657  5.551453604     0.231957895  0.231957895  0.209355177

VASP's OUTCAR for PtF4, relaxed in r2SCAN+rVV10
  FREE ENERGIE OF THE ION-ELECTRON SYSTEM (eV)
  ---------------------------------------------------
  free  energy   TOTEN  =      -139.10987477 eV
  energy  without entropy=     -139.10987477  energy(sigma->0) =     -139.10987477
  in kB      -5.21325    -5.64121    -5.67553     0.00000     0.00000     0.00000
  external pressure =       -5.51 kB  Pullay stress =        0.00 kB
 VOLUME and BASIS-vectors are now :
 -----------------------------------------------------------------------------
  energy-cutoff  :      600.00
  volume of cell :      123.01
      direct lattice vectors                 reciprocal lattice vectors
     4.616108143 -0.000000000  2.791430358     0.108316353  0.104751779  0.179119640
     4.616108143  0.000000000 -2.791430358     0.108316353 -0.104751779 -0.179119640
    -0.000000000  4.773188632 -2.791430358     0.000000000  0.209503558  0.000000000
  length of vectors
     5.394491434  5.394491434  5.529503880     0.234070957  0.234070957  0.209503558

VASP's OUTCAR for BeF2, relaxed in r2SCAN+D3(BJ)
  FREE ENERGIE OF THE ION-ELECTRON SYSTEM (eV)
  ---------------------------------------------------
  free  energy   TOTEN  =       -63.52064306 eV
  energy  without entropy=      -63.52064306  energy(sigma->0) =      -63.52064306
 Edisp (eV)   -0.38664
  in kB      -3.83632    -3.83632    -3.89109     0.00000     0.00000     0.00000
  external pressure =       -3.85 kB  Pullay stress =        0.00 kB
 VOLUME and BASIS-vectors are now :
 -----------------------------------------------------------------------------
  energy-cutoff  :      600.00
  volume of cell :       95.37
      direct lattice vectors                 reciprocal lattice vectors
     4.641737343  0.000000000  0.000000000     0.215436576  0.124382365 -0.000000000
    -2.320868672  4.019862457  0.000000000    -0.000000000  0.248764730  0.000000000
     0.000000000  0.000000000  5.111094649     0.000000000 -0.000000000  0.195652804
  length of vectors
     4.641737343  4.641737343  5.111094649     0.248764730  0.248764730  0.195652804

VASP's OUTCAR for BeF2, relaxed in r2SCAN+D4
  FREE ENERGIE OF THE ION-ELECTRON SYSTEM (eV)
  ---------------------------------------------------
  free  energy   TOTEN  =       -63.44774185 eV
  energy  without entropy=      -63.44774185  energy(sigma->0) =      -63.44774185
  Edisp (eV):   -0.31163
  in kB      -3.85097    -3.85097    -3.91775     0.00000     0.00000     0.00000
  external pressure =       -3.87 kB  Pullay stress =        0.00 kB
 VOLUME and BASIS-vectors are now :
 -----------------------------------------------------------------------------
  energy-cutoff  :      600.00
  volume of cell :       95.97
      direct lattice vectors                 reciprocal lattice vectors
     4.652848931  0.000000000  0.000000000     0.214922086  0.124085324 -0.000000000
    -2.326424466  4.029485374  0.000000000    -0.000000000  0.248170649  0.000000000
     0.000000000  0.000000000  5.118539205     0.000000000 -0.000000000  0.195368241
  length of vectors
     4.652848931  4.652848931  5.118539205     0.248170649  0.248170649  0.195368241

VASP's OUTCAR for BeF2, relaxed in r2SCAN+rVV10
  FREE ENERGIE OF THE ION-ELECTRON SYSTEM (eV)
  ---------------------------------------------------
  free  energy   TOTEN  =       -61.50019098 eV
  energy  without entropy=      -61.50019098  energy(sigma->0) =      -61.50019098
  in kB      -4.70980    -4.70980    -4.68762    -0.00000     0.00000    -0.00000
  external pressure =       -4.70 kB  Pullay stress =        0.00 kB
 VOLUME and BASIS-vectors are now :
 -----------------------------------------------------------------------------
  energy-cutoff  :      600.00
  volume of cell :       94.66
      direct lattice vectors                 reciprocal lattice vectors
     4.627563640 -0.000000000  0.000000000     0.216096434  0.124763334 -0.000000000
    -2.313781820  4.007587670  0.000000000     0.000000000  0.249526669 -0.000000000
     0.000000000  0.000000000  5.104134448    -0.000000000 -0.000000000  0.195919604
  length of vectors
     4.627563640  4.627563640  5.104134448     0.249526669  0.249526669  0.195919604

VASP's OUTCAR for Pt, relaxed in r2SCAN+D3(BJ)
  FREE ENERGIE OF THE ION-ELECTRON SYSTEM (eV)
  ---------------------------------------------------
  free  energy   TOTEN  =       -51.78303707 eV
  energy  without entropy=      -51.77602948  energy(sigma->0) =      -51.77953328
 Edisp (eV)   -0.36801
  in kB      -9.48314    -9.48314    -9.48314    -0.00000     0.00000    -0.00000
  external pressure =       -9.48 kB  Pullay stress =        0.00 kB
 VOLUME and BASIS-vectors are now :
 -----------------------------------------------------------------------------
  energy-cutoff  :      600.00
  volume of cell :       15.07
      direct lattice vectors                 reciprocal lattice vectors
     0.000000000  1.960486675  1.960486675    -0.255038714  0.255038714  0.255038714
     1.960486675  0.000000000  1.960486675     0.255038714 -0.255038714  0.255038714
     1.960486675  1.960486675 -0.000000000     0.255038714  0.255038714 -0.255038714
  length of vectors
     2.772546845  2.772546845  2.772546845     0.441740010  0.441740010  0.441740010

VASP's OUTCAR for Pt, relaxed in r2SCAN+D4
  FREE ENERGIE OF THE ION-ELECTRON SYSTEM (eV)
  ---------------------------------------------------
  free  energy   TOTEN  =       -51.67105615 eV
  energy  without entropy=      -51.66395825  energy(sigma->0) =      -51.66750720
  Edisp (eV):   -0.25394
  in kB     -12.60784   -12.60784   -12.60784    -0.00000     0.00000    -0.00000
  external pressure =      -12.61 kB  Pullay stress =        0.00 kB
 VOLUME and BASIS-vectors are now :
 -----------------------------------------------------------------------------
  energy-cutoff  :      600.00
  volume of cell :       15.18
      direct lattice vectors                 reciprocal lattice vectors
     0.000000000  1.965181102  1.965181102    -0.254429477  0.254429477  0.254429477
     1.965181102  0.000000000  1.965181102     0.254429477 -0.254429477  0.254429477
     1.965181102  1.965181102 -0.000000000     0.254429477  0.254429477 -0.254429477
  length of vectors
     2.779185766  2.779185766  2.779185766     0.440684781  0.440684781  0.440684781

VASP's OUTCAR for Pt, relaxed in r2SCAN+rVV10
  FREE ENERGIE OF THE ION-ELECTRON SYSTEM (eV)
  ---------------------------------------------------
  free  energy   TOTEN  =       -51.06333964 eV
  energy  without entropy=      -51.05622856  energy(sigma->0) =      -51.05978410
  in kB     -12.23481   -12.23481   -12.23481    -0.00000     0.00000     0.00000
  external pressure =      -12.23 kB  Pullay stress =        0.00 kB
 VOLUME and BASIS-vectors are now :
 -----------------------------------------------------------------------------
  energy-cutoff  :      600.00
  volume of cell :       15.16
      direct lattice vectors                 reciprocal lattice vectors
     0.000000000  1.964328919  1.964328919    -0.254539856  0.254539856  0.254539856
     1.964328919  0.000000000  1.964328919     0.254539856 -0.254539856  0.254539856
     1.964328919  1.964328919  0.000000000     0.254539856  0.254539856 -0.254539856
  length of vectors
     2.777980599  2.777980599  2.777980599     0.440875963  0.440875963  0.440875963
